# More states and competing phases in DFT: Rb2Sr2AsN

DFT here is VASP in r²SCAN+rVV10.

S797, as DFT relaxed it:
P1; a 7.476, b 7.562, c 12.781, α 83.5, β 83.2, γ 88.9
Rb 0.035 0.276 0.986
Rb 0.269 0.451 0.170
Rb 0.525 0.783 0.988
Rb 0.543 0.272 0.982
Rb 0.827 0.587 0.803
Rb 0.047 0.770 0.996
Rb 0.288 0.070 0.769
Rb 0.735 0.995 0.181
Sr 0.157 0.525 0.586
Sr 0.426 0.666 0.353
Sr 0.972 0.939 0.585
Sr 0.940 0.248 0.351
Sr 0.683 0.336 0.618
Sr 0.975 0.696 0.378
Sr 0.554 0.821 0.601
Sr 0.403 0.138 0.403
As 0.341 0.542 0.802
As 0.235 0.981 0.192
As 0.817 0.061 0.809
As 0.752 0.510 0.186
N 0.200 0.423 0.401
N 0.837 0.631 0.568
N 0.279 0.833 0.500
N 0.711 0.105 0.490
Rb has 4 or 5 As/N at 2.92–4.05 Å; Sr has 3 or 4 As/N at 2.48–3.56 Å.

The relaxation of S797 on the coarser k-mesh, printed by the script:
step   energy/eV  volume/Å³  force/(eV/Å)  pressure/GPa  cycles
   1  -391.09022    708.224        0.0845         0.083      11
   2  -391.08142     722.48        0.0717        -0.414      19
   3  -391.10215    712.908        0.0171        -0.018      17

VASP's OSZICAR for S797, on the final 3×3×2 k-mesh:
       N       E                     dE             d eps       ncg     rms          rms(c)
DAV:   1    -0.391456314232E+03   -0.39146E+03   -0.73864E+00  3492   0.969E+00    0.435E+01
DAV:   2    -0.391296622982E+03    0.15969E+00   -0.70997E-01  5312   0.332E+00    0.226E+01
DAV:   3    -0.391292434966E+03    0.41880E-02   -0.16534E-01  4872   0.148E+00    0.777E+00
DAV:   4    -0.391292279379E+03    0.15559E-03   -0.25260E-02  4896   0.607E-01    0.373E+00
DAV:   5    -0.391292767560E+03   -0.48818E-03   -0.10331E-02  4696   0.309E-01    0.152E+00
DAV:   6    -0.391292899402E+03   -0.13184E-03   -0.31296E-03  5360   0.189E-01    0.599E-01
DAV:   7    -0.391292803399E+03    0.96003E-04   -0.12447E-03  4768   0.132E-01    0.352E-01
DAV:   8    -0.391292806357E+03   -0.29587E-05   -0.21669E-04  2976   0.430E-02    0.140E-01
DAV:   9    -0.391292801955E+03    0.44028E-05   -0.95724E-05  3208   0.308E-02    0.104E-01
DAV:  10    -0.391292803083E+03   -0.11280E-05   -0.13616E-05  2280   0.158E-02
   1 F= -.39129280E+03 E0= -.39129280E+03  d E =-.738352E-22

S99, as DFT relaxed it:
P1; a 6.986, b 10.192, c 22.420, α 83.3, β 83.1, γ 73.8
Rb 0.372 0.932 0.137
Rb 0.611 0.577 0.363
Rb 0.700 0.114 0.999
Rb 0.284 0.394 0.501
Rb 0.673 0.562 0.029
Rb 0.032 0.288 0.095
Rb 0.952 0.222 0.405
Rb 0.310 0.946 0.471
Rb 0.472 0.470 0.653
Rb 0.513 0.038 0.847
Rb 0.727 0.599 0.514
Rb 0.258 0.909 0.986
Rb 0.684 0.044 0.516
Rb 0.033 0.775 0.594
Rb 0.951 0.732 0.906
Rb 0.301 0.464 0.984
Sr 0.256 0.193 0.251
Sr 0.729 0.316 0.249
Sr 0.177 0.512 0.325
Sr 0.807 0.997 0.175
Sr 0.719 0.661 0.213
Sr 0.264 0.848 0.287
Sr 0.755 0.965 0.327
Sr 0.228 0.544 0.173
Sr 0.232 0.740 0.756
Sr 0.752 0.768 0.744
Sr 0.006 0.116 0.805
Sr 0.979 0.392 0.695
Sr 0.654 0.138 0.698
Sr 0.331 0.369 0.802
Sr 0.800 0.456 0.838
Sr 0.184 0.052 0.662
As 0.522 0.279 0.125
As 0.463 0.230 0.375
As 0.931 0.759 0.077
As 0.052 0.750 0.423
As 0.520 0.798 0.629
As 0.465 0.710 0.871
As 0.895 0.257 0.572
As 0.090 0.251 0.928
N 0.990 0.442 0.252
N 0.994 0.067 0.248
N 0.583 0.902 0.250
N 0.400 0.608 0.250
N 0.942 0.946 0.740
N 0.042 0.562 0.760
N 0.714 0.310 0.766
N 0.271 0.198 0.734
Rb has 3 or 4 As/N at 3.02–3.99 Å; Sr has 4 As/N at 2.46–3.41 Å.

The relaxation of S99 on the coarser k-mesh, printed by the script:
step   energy/eV  volume/Å³  force/(eV/Å)  pressure/GPa  cycles
   1  -784.29356    1512.63        0.0573         0.063      10
   2  -784.26238   1543.062        0.0577        -0.383      16
   3   -784.3117   1516.209        0.0181        -0.009      17

VASP's OSZICAR for S99, on the final 4×3×1 k-mesh:
       N       E                     dE             d eps       ncg     rms          rms(c)
DAV:   1    -0.784607389864E+03   -0.78461E+03   -0.14161E+01  4712   0.102E+01    0.579E+01
DAV:   2    -0.784404129662E+03    0.20326E+00   -0.84489E-01  6088   0.296E+00    0.307E+01
DAV:   3    -0.784410261788E+03   -0.61321E-02   -0.46276E-01  6656   0.140E+00    0.160E+01
DAV:   4    -0.784424593017E+03   -0.14331E-01   -0.81003E-02  7280   0.576E-01    0.234E+01
DAV:   5    -0.784410937935E+03    0.13655E-01   -0.70056E-02  5672   0.618E-01    0.111E+01
DAV:   6    -0.784409589805E+03    0.13481E-02   -0.76193E-03  6616   0.211E-01    0.679E+00
DAV:   7    -0.784409447838E+03    0.14197E-03   -0.12446E-03  5880   0.685E-02    0.637E+00
DAV:   8    -0.784409281729E+03    0.16611E-03   -0.44493E-04  5712   0.487E-02    0.420E+00
DAV:   9    -0.784408941669E+03    0.34006E-03   -0.55742E-04  5432   0.518E-02    0.277E+00
DAV:  10    -0.784408830588E+03    0.11108E-03   -0.18240E-04  4408   0.304E-02    0.184E+00
DAV:  11    -0.784408689948E+03    0.14064E-03   -0.28743E-04  5568   0.452E-02    0.531E-01
DAV:  12    -0.784408673344E+03    0.16605E-04   -0.46285E-05  3536   0.171E-02    0.265E-01
DAV:  13    -0.784408675531E+03   -0.21869E-05   -0.81909E-06  2408   0.130E-02
   1 F= -.78440868E+03 E0= -.78440868E+03  d E =-.845354E-21

S2398, as DFT relaxed it:
Cmcm; a 5.733, b 16.213, c 7.141, α 90.0, β 90.0, γ 90.0
Rb 4c 0.000 0.804 0.750
Rb 4a 0.000 0.000 0.000
Sr 8f 0.000 0.609 0.979
As 4c 0.000 0.813 0.250
N 4c 0.000 0.517 0.250
Rb has 4 or 6 As/N at 3.39–3.57 Å; Sr has 2 N at 2.44–2.63 Å.

The relaxation of S2398 on the coarser k-mesh, printed by the script:
step   energy/eV  volume/Å³  force/(eV/Å)  pressure/GPa  cycles
   1  -194.56106     328.68        0.0333         0.078      12
   2  -194.55972    335.294        0.0422         -0.36      15
   3  -194.56458    331.875        0.0057        -0.013      19

VASP's OSZICAR for S2398, on the final 4×3×3 k-mesh:
       N       E                     dE             d eps       ncg     rms          rms(c)
DAV:   1    -0.195135066746E+03   -0.19514E+03   -0.77751E+00  2580   0.113E+01    0.362E+01
DAV:   2    -0.194614738872E+03    0.52033E+00   -0.44721E+00  3616   0.802E+00    0.134E+01
DAV:   3    -0.194591285600E+03    0.23453E-01   -0.85589E-01  3308   0.362E+00    0.104E+01
DAV:   4    -0.194575171481E+03    0.16114E-01   -0.10682E-01  3336   0.131E+00    0.353E+00
DAV:   5    -0.194570224723E+03    0.49468E-02   -0.83100E-02  3252   0.881E-01    0.290E+00
DAV:   6    -0.194571868710E+03   -0.16440E-02   -0.78721E-03  2936   0.317E-01    0.137E+00
DAV:   7    -0.194570473345E+03    0.13954E-02   -0.21061E-03  3532   0.230E-01    0.125E+00
DAV:   8    -0.194570038994E+03    0.43435E-03   -0.18010E-03  3504   0.136E-01    0.630E-01
DAV:   9    -0.194569978566E+03    0.60428E-04   -0.19347E-04  3168   0.446E-02    0.204E-01
DAV:  10    -0.194569967686E+03    0.10879E-04   -0.55215E-05  2272   0.251E-02    0.121E-01
DAV:  11    -0.194569965735E+03    0.19519E-05   -0.37577E-06  1720   0.113E-02
   1 F= -.19456997E+03 E0= -.19456997E+03  d E =-.112302E-34

RbSr2AsN, as DFT relaxed it:
P1; a 7.567, b 7.585, c 11.107, α 100.2, β 99.6, γ 93.6
Rb 0.310 0.543 0.861
Rb 0.793 0.518 0.462
Rb 0.305 0.532 0.513
Rb 0.300 0.026 0.481
Sr 0.204 0.447 0.159
Sr 0.799 0.032 0.495
Sr 0.660 0.305 0.087
Sr 0.801 0.699 0.826
Sr 0.773 0.855 0.128
Sr 0.947 0.160 0.874
Sr 0.243 0.964 0.116
Sr 0.425 0.058 0.826
As 0.989 0.195 0.293
As 0.063 0.849 0.678
As 0.509 0.747 0.287
As 0.639 0.316 0.691
N 0.905 0.537 0.030
N 0.027 0.660 0.037
N 0.707 0.984 0.942
N 0.311 0.218 0.012
Rb has 4 As/N at 3.20–3.74 Å; Sr has 4 or 5 As/N at 2.43–3.34 Å; N–N contacts of 1.26 Å.

The relaxation of RbSr2AsN on the coarser k-mesh, printed by the script:
step   energy/eV  volume/Å³  force/(eV/Å)  pressure/GPa  cycles
   1  -328.76563    612.203        0.9559        -0.036      11
   2  -328.75672    624.528        0.9516        -0.625      20
   3  -328.84077    616.307        0.4389        -0.021      16
   4  -328.84815    616.917        0.3338         0.009      17
   5  -328.86259    616.166        0.1915        -0.033      17
   6   -328.8651    615.289        0.0551         0.027      20
   7   -328.8659    615.853        0.0106        -0.005      19

VASP's OSZICAR for RbSr2AsN, on the final 3×3×2 k-mesh:
       N       E                     dE             d eps       ncg     rms          rms(c)
DAV:   1    -0.328883669526E+03   -0.32888E+03   -0.55075E+00  2656   0.106E+01    0.335E+01
DAV:   2    -0.328868828619E+03    0.14841E-01   -0.33224E-01  4192   0.244E+00    0.212E+01
DAV:   3    -0.328873438463E+03   -0.46098E-02   -0.20225E-01  3664   0.159E+00    0.641E+00
DAV:   4    -0.328867409126E+03    0.60293E-02   -0.32448E-02  3968   0.729E-01    0.583E+00
DAV:   5    -0.328868011319E+03   -0.60219E-03   -0.37499E-03  4504   0.206E-01    0.552E+00
DAV:   6    -0.328866839754E+03    0.11716E-02   -0.12057E-02  3808   0.358E-01    0.275E+00
DAV:   7    -0.328865926848E+03    0.91291E-03   -0.36060E-03  3936   0.270E-01    0.228E+00
DAV:   8    -0.328865907738E+03    0.19110E-04   -0.11490E-03  3280   0.811E-02    0.835E-01
DAV:   9    -0.328865886503E+03    0.21235E-04   -0.15873E-04  3232   0.478E-02    0.259E-01
DAV:  10    -0.328865882915E+03    0.35875E-05   -0.33885E-05  2704   0.221E-02
   1 F= -.32886588E+03 E0= -.32886588E+03  d E =-.196280E-07

Rb3Sr6As2N3, as DFT relaxed it:
P1; a 11.350, b 13.204, c 13.591, α 76.1, β 65.7, γ 90.0
Rb 0.333 0.112 0.024
Rb 0.044 0.320 0.101
Rb 0.461 0.871 0.891
Rb 0.866 0.492 0.934
Rb 0.865 0.771 0.941
Rb 0.646 0.244 0.059
Rb 0.177 0.622 0.970
Rb 0.048 0.864 0.102
Rb 0.463 0.413 0.893
Rb 0.645 0.963 0.053
Rb 0.012 0.143 0.896
Rb 0.498 0.592 0.097
Sr 0.886 0.946 0.386
Sr 0.225 0.931 0.383
Sr 0.436 0.046 0.615
Sr 0.623 0.789 0.607
Sr 0.285 0.803 0.611
Sr 0.568 0.940 0.387
Sr 0.067 0.186 0.391
Sr 0.120 0.038 0.615
Sr 0.782 0.054 0.618
Sr 0.942 0.795 0.607
Sr 0.384 0.192 0.388
Sr 0.722 0.177 0.388
Sr 0.890 0.442 0.383
Sr 0.221 0.425 0.385
Sr 0.442 0.549 0.602
Sr 0.620 0.292 0.611
Sr 0.289 0.309 0.609
Sr 0.575 0.438 0.377
Sr 0.074 0.688 0.379
Sr 0.126 0.543 0.606
Sr 0.788 0.557 0.605
Sr 0.935 0.296 0.616
Sr 0.390 0.697 0.378
Sr 0.728 0.681 0.376
As 0.182 0.906 0.818
As 0.684 0.664 0.813
As 0.826 0.071 0.181
As 0.328 0.828 0.175
As 0.187 0.419 0.813
As 0.670 0.165 0.823
As 0.840 0.569 0.171
As 0.323 0.315 0.181
N 0.346 0.997 0.480
N 0.852 0.749 0.470
N 0.658 0.986 0.524
N 0.164 0.737 0.514
N 0.002 0.991 0.501
N 0.507 0.743 0.492
N 0.352 0.499 0.468
N 0.847 0.246 0.480
N 0.663 0.488 0.514
N 0.157 0.235 0.526
N 0.005 0.492 0.497
N 0.505 0.243 0.497
Rb has 3 or 4 As at 3.41–4.09 Å; Sr has 4 As/N at 2.52–3.26 Å.

The relaxation of Rb3Sr6As2N3 on the coarser k-mesh, printed by the script:
step   energy/eV  volume/Å³  force/(eV/Å)  pressure/GPa  cycles
   1  -923.79922   1787.505        0.0387         0.022      12
   2  -923.74942   1823.491        0.0393        -0.473      17
   3  -923.80848   1789.898        0.0281        -0.022      14

VASP's OSZICAR for Rb3Sr6As2N3, on the final 3×2×2 k-mesh:
       N       E                     dE             d eps       ncg     rms          rms(c)
DAV:   1    -0.924262165799E+03   -0.92426E+03   -0.16500E+01  6465   0.108E+01    0.740E+01
DAV:   2    -0.924091817145E+03    0.17035E+00   -0.60549E-01  7905   0.218E+00    0.399E+01
DAV:   3    -0.924097430457E+03   -0.56133E-02   -0.45348E-01  8100   0.116E+00    0.177E+01
DAV:   4    -0.924164034633E+03   -0.66604E-01   -0.67930E-01  8400   0.165E+00    0.292E+01
DAV:   5    -0.924092281643E+03    0.71753E-01   -0.42117E-01  8160   0.133E+00    0.329E+00
DAV:   6    -0.924093326802E+03   -0.10452E-02   -0.23462E-02  8385   0.351E-01    0.154E+00
DAV:   7    -0.924093524016E+03   -0.19721E-03   -0.31262E-03  9255   0.118E-01    0.458E-01
DAV:   8    -0.924093521437E+03    0.25785E-05   -0.42096E-04  6285   0.412E-02    0.214E-01
DAV:   9    -0.924093528116E+03   -0.66788E-05   -0.40327E-04  6690   0.440E-02    0.203E-01
DAV:  10    -0.924093508072E+03    0.20044E-04   -0.65315E-05  4920   0.223E-02    0.211E-01
DAV:  11    -0.924093500055E+03    0.80168E-05   -0.98494E-05  4965   0.199E-02
   1 F= -.92409350E+03 E0= -.92409350E+03  d E =-.531177E-24

RbSr2AsN2, as DFT relaxed it:
P-1; a 8.626, b 8.967, c 9.900, α 71.2, β 64.4, γ 86.0
Rb 2i 0.656 0.155 0.796
Rb 2i 0.308 0.341 0.712
Sr 2i 0.693 0.374 0.049
Sr 2i 0.019 0.373 0.374
Sr 2i 0.335 0.112 0.431
Sr 2i 0.010 0.926 0.844
As 2i 0.315 0.755 0.611
As 2i 0.320 0.261 0.106
N 2i 0.923 0.190 0.922
N 2i 0.928 0.319 0.805
N 2i 0.081 0.201 0.610
N 2i 0.004 0.324 0.652
Rb has 7 As/N at 2.91–3.78 Å; Sr has 4 to 6 As/N at 2.43–3.32 Å; N–N contacts of 1.33–1.35 Å.

The relaxation of RbSr2AsN2 on the coarser k-mesh, printed by the script:
step   energy/eV  volume/Å³  force/(eV/Å)  pressure/GPa  cycles
   1  -367.43638     647.08        0.2946         0.185      11
   2  -367.42825    660.097        0.3014        -0.486      14
   3  -367.44831    651.722        0.0295        -0.027      14

VASP's OSZICAR for RbSr2AsN2, on the final 3×3×3 k-mesh:
       N       E                     dE             d eps       ncg     rms          rms(c)
DAV:   1    -0.367462105104E+03   -0.36746E+03   -0.62285E+00  4370   0.120E+01    0.334E+01
DAV:   2    -0.367454381368E+03    0.77237E-02   -0.31279E-01  6584   0.236E+00    0.207E+01
DAV:   3    -0.367453490463E+03    0.89091E-03   -0.12649E-01  6174   0.115E+00    0.668E+00
DAV:   4    -0.367453825890E+03   -0.33543E-03   -0.27805E-02  5944   0.734E-01    0.386E+00
DAV:   5    -0.367453814168E+03    0.11721E-04   -0.47581E-03  6144   0.264E-01    0.404E-01
DAV:   6    -0.367453841650E+03   -0.27482E-04   -0.12075E-03  6584   0.123E-01    0.864E-01
DAV:   7    -0.367453850458E+03   -0.88082E-05   -0.16938E-04  5264   0.536E-02    0.248E-01
DAV:   8    -0.367453848397E+03    0.20616E-05   -0.22384E-05  3640   0.239E-02
   1 F= -.36745385E+03 E0= -.36745385E+03  d E =-.393317E-22

Rb, as DFT relaxed it:
I4/mmm; a 5.027, b 5.027, c 7.313, α 90.0, β 90.0, γ 90.0
Rb 2a 0.000 0.000 0.000
Rb has 12 neighbours at 5.03–5.10 Å.

The relaxation of Rb on the coarser k-mesh, printed by the script:
step  energy/eV  volume/Å³  force/(eV/Å)  pressure/GPa  cycles
   1  -15.86997     95.681             0        -0.087      11
   2  -15.87074      93.78             0        -0.035      13
   3  -15.87088     92.407             0         0.006      10

VASP's OSZICAR for Rb, on the final 8×8×9 k-mesh:
       N       E                     dE             d eps       ncg     rms          rms(c)
DAV:   1    -0.158651905434E+02   -0.15865E+02   -0.22477E-01  7060   0.202E+00    0.232E+00
DAV:   2    -0.158663199346E+02   -0.11294E-02   -0.25939E-02 10628   0.635E-01    0.131E+00
DAV:   3    -0.158667714283E+02   -0.45149E-03   -0.90884E-03 10084   0.387E-01    0.419E+00
DAV:   4    -0.158665145135E+02    0.25691E-03   -0.55394E-03 10900   0.289E-01    0.119E+00
DAV:   5    -0.158668637186E+02   -0.34921E-03   -0.18498E-03  7132   0.210E-01    0.114E+00
DAV:   6    -0.158668857806E+02   -0.22062E-04   -0.41188E-04 10340   0.565E-02    0.586E-02
DAV:   7    -0.158668953629E+02   -0.95823E-05   -0.11121E-05  7348   0.151E-02    0.732E-02
DAV:   8    -0.158668951958E+02    0.16705E-06   -0.18993E-06  7700   0.669E-03
   1 F= -.15866895E+02 E0= -.15864890E+02  d E =-.401104E-02
